# Optical properties: Ta5Sb4As5Se8N18, polymorph S32

The nominal charges in Ta5Sb4As5Se8N18 are Ta +5, Sb +5, As +5, Se -2 and N -3.

Optical properties of Ta5Sb4As5Se8N18 in polymorph S32
Structure: S32 (P1), 40 atoms
Method: independent electrons in r²SCAN+rVV10, shifted by 0.47 eV to HSE06's gap
Left out: excitons, local fields (not in the ±; a field response has them), transitions that need a phonon, spin–orbit coupling in the spectrum, bands over 22 eV up
Not converged: absorption just above the edge, and so its onset and a film's efficiency


VASP, diagonal of the static dielectric tensor before the shift (principal values and birefringence use the whole tensor)
     E(ev)        X           Y           Z
    0.000000    8.911894    7.966846    8.063984

VASP, HSE06's levels at the band edges (eV)
 k-point     4 :       0.0000    0.5000    0.0000
  band No.  band energies     occupation
    168       1.8282      2.00000
    169       2.0880      2.00000
    170       3.2014      0.00000
    171       3.2908      0.00000
 k-point     6 :       0.4000    0.5000    0.0000
  band No.  band energies     occupation
    168       1.0902      2.00000
    169       1.2622      2.00000
    170       2.9928      0.00000
    171       3.4020      0.00000

Direct transitions in r²SCAN+rVV10, with oscillator strengths f along x, y, z
lowest: 0.648 eV at (0, 0.5, 0), (Se p 73% and As p 23%) → (Ta d 80%), f = 0.0519, 0.0000, 0.0000

First and highest prominent peaks of the mean ε₂ below 11 eV
5.02 eV: 7.92, Se p → Ta d 12% and Se p → N p 9%
10.50 eV: 3.66, N p → N p 23% and N p → Ta d 10%

Colour of daylight after 10 µm (CIELAB)
after the shift: L* 0, a* 0, b* 0
with no shift: L* 0, a* 0, b* 0

Values (± is the change between k-meshes, and at least the last digit)
Gap in r²SCAN+rVV10 (eV): 0.44
Gap in HSE06 (eV): 0.90 ± 0.01
Least direct gap after the shift (eV): 1.12 ± 0.01
Gap in HSE06 with r²SCAN's spin–orbit change (eV): 0.91 ± 0.01
Mean electronic permittivity after the shift: 7.44 ± 0.01
Most that the missing bands could add to it, by the sum rule: 0.37
Mean permittivity with no shift: 8.31
Mean index at 1550 nm: 2.792 ± 0.004
Birefringence at 1550 nm without local fields: 0.190 ± 0.024
Energy at which absorption first reaches 1 per µm (eV): 1.42 ± 0.03
Absorption 0.5 eV above the least direct gap (1/µm): 1.5 ± 0.1
Ideal solar efficiency of a 500 nm film (%): 17.8 ± 0.2
Solar limit of a perfect absorber with the same gap (%): 29.6 ± 0.1



Wall time and hardware
Rough PBE steps, only to start the orbitals (for the spectrum), in VASP at 600 eV, 40 atoms of S32 (P1), 8 k-points, 208 bands: 589 s on 16 CPU cores (AMD EPYC)
r²SCAN+rVV10, self-consistent (for the spectrum), in VASP at 600 eV, 40 atoms of S32 (P1), 8 k-points, 208 bands: 739 s on 16 CPU cores (AMD EPYC)
r²SCAN+rVV10, dielectric function at the held density (for the spectrum), in VASP at 600 eV, 40 atoms of S32 (P1), 3 k-points, 432 bands: 452 s on 16 CPU cores (AMD EPYC)
r²SCAN+rVV10, dielectric function at the held density (for the spectrum), in VASP at 600 eV, 40 atoms of S32 (P1), 16 k-points, 432 bands: 2097 s on 16 CPU cores (AMD EPYC)
r²SCAN+rVV10, dipoles at single k-points at the held density (for the spectrum), in VASP at 600 eV, 40 atoms of S32 (P1), 4 k-points, 224 bands: 662 s on 16 CPU cores (AMD EPYC)
Rough PBE steps, only to start the orbitals (for HSE06's gap), in VASP at 500 eV, 40 atoms of S32 (P1), 6 k-points, 205 bands: 275 s on 16 CPU cores (AMD EPYC)
r²SCAN, self-consistent (for HSE06's gap), in VASP at 500 eV, 40 atoms of S32 (P1), 6 k-points, 205 bands: 249 s on 16 CPU cores (AMD EPYC)
r²SCAN, continued with the band edges' points (for HSE06's gap), in VASP at 500 eV, 40 atoms of S32 (P1), 7 k-points, 205 bands: 277 s on 16 CPU cores (AMD EPYC)
HSE06, self-consistent from converged r²SCAN orbitals (for HSE06's gap), in VASP at 500 eV, 40 atoms of S32 (P1), 7 k-points, 208 bands: 7973 s on 16 CPU cores (AMD EPYC)
Rough PBE steps, only to start the orbitals (for the error bar of HSE06's gap), in VASP at 500 eV, 40 atoms of S32 (P1), 3 k-points, 205 bands: 155 s on 16 CPU cores (AMD EPYC)
r²SCAN, self-consistent (for the error bar of HSE06's gap), in VASP at 500 eV, 40 atoms of S32 (P1), 3 k-points, 205 bands: 154 s on 16 CPU cores (AMD EPYC)
r²SCAN, continued with the band edges' points (for the error bar of HSE06's gap), in VASP at 500 eV, 40 atoms of S32 (P1), 5 k-points, 208 bands: 226 s on 16 CPU cores (AMD EPYC)
HSE06, self-consistent from converged r²SCAN orbitals (for the error bar of HSE06's gap), in VASP at 500 eV, 40 atoms of S32 (P1), 5 k-points, 208 bands: 2699 s on 16 CPU cores (AMD EPYC)
Rough PBE steps, only to start the orbitals (for the spin–orbit change), in VASP at 500 eV, 40 atoms of S32 (P1), 2 k-points, 208 bands: 80 s on 16 CPU cores (AMD EPYC)
r²SCAN, self-consistent (for the spin–orbit change), in VASP at 500 eV, 40 atoms of S32 (P1), 2 k-points, 208 bands: 95 s on 16 CPU cores (AMD EPYC)
r²SCAN, continued with the band edges' points (for the spin–orbit change), in VASP at 500 eV, 40 atoms of S32 (P1), 4 k-points, 205 bands: 159 s on 16 CPU cores (AMD EPYC)
Rough PBE steps, only to start the orbitals of spinors (for the spin–orbit change), in VASP at 500 eV, 40 atoms of S32 (P1), 3 k-points, 412 bands: 528 s on 16 CPU cores (AMD EPYC)
r²SCAN with spin–orbit coupling, self-consistent (for the spin–orbit change), in VASP at 500 eV, 40 atoms of S32 (P1), 3 k-points, 412 bands: 610 s on 16 CPU cores (AMD EPYC)
r²SCAN with spin–orbit coupling, continued with the band edges' points (for the spin–orbit change), in VASP at 500 eV, 40 atoms of S32 (P1), 5 k-points, 412 bands: 782 s on 16 CPU cores (AMD EPYC)

Further known sources of error: the limited number of empty bands.
